# Local structure and the atoms' vibrations: Mn3VSb3O13, polymorph F1

The nominal charges in Mn3VSb3O13 are Mn +2, V +5, Sb +5 and O -2.

Local structure and the atoms' vibrations of polymorph F1: near contacts, from the learned potential's harmonic phonons
Polymorph F1's values are those of ordering F1-1 (P-1, 40 atoms) alone. It stands for 98% of the weight at 300 K, which is its own and that of any other orderings that weren't calculated and are assigned to it. It is periodic, so disorder among the sites isn't included.
| Pair | Contacts in the primitive cell | Mean length (Å) | Static variance (Å²) | Thermal σ² at 20 K (Å²) | At 300 K | Range of lengths (Å) | Range of σ² at 300 K |
| --- | --- | --- | --- | --- | --- | --- | --- |
| V–O from 1.69 Å | 2 | 1.689 | 0.0000 | 0.0018 | 0.0019 | 1.689 to 1.689 | 0.0019 to 0.0019 |
| V–O from 1.89 Å | 10 | 2.023 | 0.0154 | 0.0032 | 0.0048 | 1.891 to 2.221 | 0.0027 to 0.0086 |
| Mn–O | 34 | 2.116 | 0.0187 | 0.0035 | 0.0062 | 1.862 to 2.441 | 0.0026 to 0.0140 |
| Sb–O | 36 | 1.987 | 0.0010 | 0.0021 | 0.0026 | 1.934 to 2.042 | 0.0022 to 0.0030 |

The atoms' vibrations in F1, where β is the reduced partition function ratio for a nominal isotope one unit heavier than the element's mean mass
| Element | Kinetic energy at 300 K (meV) | Mean force constant (N/m) | 1000 ln β per mass unit at 300 K | At 600 K |
| --- | --- | --- | --- | --- |
| O | 55.81 | 245 | 38.77 | 10.62 |
| V | 49.00 | 465 | 7.61 | 2.07 |
| Mn | 43.24 | 206 | 3.09 | 0.80 |
| Sb | 44.34 | 580 | 1.75 | 0.46 |

Limits and warnings
The motion is harmonic, so the peaks are symmetric. These values have no error bar of their own.
The potential has no spins, so magnetic order, its heat capacity and its coupling to the lattice are left out.
No separate long-range electric term is added to the phonons, so the splitting of longitudinal from transverse optical modes is missing at Γ and rough near it.

Wall time and hardware
The phonons, the pair distributions and the neutron spectra together, in the learned potential, for F1 (40 atoms in the cell): 75 s on one H100 and 20 CPU cores, both shared with up to five other calculations.
